# Thermal expansion and heat capacity: Mg3TeI10, polymorph S4

The nominal charges in Mg3TeI10 are Mg +2, Te +4 and I -1.

Thermal expansion and heat capacity of polymorph S4, from harmonic phonons in the learned potential
| At 300 K | Value | Error bar | The bar covers |
| --- | --- | --- | --- |
| Volume expansion, first order (10⁻⁶/K) | 81.5 | ±4.4 | supercell, mesh and strain; the two theories |
| Volume expansion, quasi-harmonic over volume (10⁻⁶/K) | 77.2 | ±4.7 | the two theories; the fit's range |
| Grüneisen parameter, αBV/Cv | 1.12 | ±0.06 | supercell, mesh and strain; the two theories |
| Cp (J/(K mol of atoms)) | 24.93 | ±0.07 | supercell, mesh and strain; the expansion's bar |
| Vibrational entropy (J/(K mol of atoms)) | 47.10 | ±0.04 | supercell, mesh and strain |
| Static bulk modulus (GPa) | 15.3 | ±0.1 | supercell, mesh and strain |
| Bulk modulus, quasi-harmonic over volume (GPa) | 13.6 | ±0.1 | the fit's range |
| Cp (J/(g K)) | 0.238 | ±0.001 | supercell, mesh and strain; the expansion's bar |
| Debye temperature of the hot limit, from the mean square frequency (K) | 229 | not calculated | nothing |

Linear expansion of S4 at 300 K, to first order (10⁻⁶/K)
| Run | Along a | Along b | Along c | Least principal value | Middle | Greatest |
| --- | --- | --- | --- | --- | --- | --- |
| Main | 23.9 | 24.3 | 32.6 | 23.9 | 24.4 | 33.2 |
| Repeated with other settings | 24.0 | 23.8 | 34.2 | 23.7 | 23.9 | 34.9 |

Against temperature
| T (K) | Volume expansion, first order (10⁻⁶/K) | Volume expansion, quasi-harmonic over volume (10⁻⁶/K) | Cp, first order (J/(g K)) | Bulk modulus, quasi-harmonic over volume (GPa) |
| --- | --- | --- | --- | --- |
| 100 | 71.7 | 69.0 | 0.193 | 14.6 |
| 200 | 79.6 | 76.3 | 0.227 | 14.1 |
| 300 | 81.5 | 77.2 | 0.238 | 13.6 |
| 400 | 82.2 | 76.6 | 0.243 | 13.3 |
| 600 | 82.7 | 73.1 | 0.249 | 12.7 |

Sources of the error bar on the first-order volume expansion of S4, added in quadrature
| Source | Arithmetic | Change (10⁻⁶/K) |
| --- | --- | --- |
| supercell, mesh and strain | 82.52 − 81.48 | 1.04 |
| the two theories | 77.24 − 81.48 | −4.24 |

Limits and warnings
No bar covers anharmonicity beyond the quasi-harmonic level or the functional's error.
With the force constants interpolated between the supercell's own wave vectors, S4 has imaginary modes down to 0.17i THz, which are left out of any sum that meets them. At q = (0, 0, 1/2) in the conventional cell's reciprocal axes, interpolation gives 0.17i THz, and a supercell that holds that wave vector gives 0.33 THz. So that mode is an artefact of the interpolation.
In S4 43% of the rms force at 600 K isn't harmonic, so its values at that temperature and above are rough.
No separate long-range electric term is added to the phonons, so the splitting of longitudinal from transverse optical modes is missing at Γ and rough near it.
Values above room temperature assume that the phase survives.

Wall time and hardware
The relaxation and the phonons at rest, under strain and at each volume, with their tests, in the learned potential, for S4 (28 atoms in the cell): 7 s on one H100 and 20 CPU cores, both shared with up to five other calculations.


The route over volume fits a parabola to the phonons' free energy and entropy. On the same volumes, other polynomials give:
| T (K) | Fit | Volume expansion (10⁻⁶/K) | Bulk modulus (GPa) |
| --- | --- | --- | --- |
| 600 | Parabola, as above | 73.1 | 12.7 |
| 600 | Cubic | 60.9 | 14.8 |
| 600 | Quartic | 54.6 | 16.2 |
So these quasi-harmonic values hang on the fit's order, which no bar covers. The higher orders also follow the noise more, so they
  don't replace the parabola's.